# Phonons of F1-1 in DFT: Ca5Mg4H14S2

Calculated with VASP (r²SCAN+rVV10) and phonopy.

## The displacements

| Run | Atom | Displacement (Å) | Energy above the undisplaced cell (meV) | Restoring force over displacement (eV/Å²) | Electronic steps |
| --- | --- | --- | --- | --- | --- |
| 1 | H 1 | −0.0105 0.0170 −0.0000 | 0.69 | 2.668 | 10 |
| 2 | H 1 | 0.0098 −0.0040 −0.0170 | 1.00 | 4.997 | 10 |
| 3 | H 1 | −0.0143 −0.0139 0.0000 | 0.33 | 2.587 | 10 |
| 4 | H 3 | −0.0105 0.0170 −0.0000 | 0.38 | 3.106 | 10 |
| 5 | H 3 | 0.0098 −0.0040 −0.0170 | 0.78 | 3.461 | 10 |
| 6 | H 3 | −0.0143 −0.0139 0.0000 | 1.03 | 3.166 | 10 |
| 7 | H 5 | −0.0105 0.0170 −0.0000 | 0.83 | 4.593 | 10 |
| 8 | H 5 | 0.0098 −0.0040 −0.0170 | 0.48 | 3.248 | 10 |
| 9 | H 5 | −0.0143 −0.0139 0.0000 | 0.92 | 4.237 | 10 |
| 10 | H 7 | −0.0105 0.0170 −0.0000 | 0.53 | 2.963 | 10 |
| 11 | H 7 | 0.0098 −0.0040 −0.0170 | 0.70 | 4.230 | 10 |
| 12 | H 7 | −0.0143 −0.0139 0.0000 | 0.67 | 3.194 | 10 |
| 13 | H 9 | −0.0105 0.0170 −0.0000 | 0.66 | 3.133 | 10 |
| 14 | H 9 | 0.0098 −0.0040 −0.0170 | 0.83 | 3.823 | 10 |
| 15 | H 9 | −0.0143 −0.0139 0.0000 | 0.31 | 2.723 | 10 |
| 16 | H 11 | −0.0105 0.0170 −0.0000 | 0.53 | 2.592 | 10 |
| 17 | H 11 | 0.0098 −0.0040 −0.0170 | 0.88 | 4.468 | 10 |
| 18 | H 11 | −0.0143 −0.0139 0.0000 | 0.14 | 2.803 | 10 |
| 19 | H 13 | −0.0105 0.0170 −0.0000 | 0.72 | 4.002 | 10 |
| 20 | H 13 | 0.0098 −0.0040 −0.0170 | 0.77 | 3.596 | 10 |
| 21 | H 13 | −0.0143 −0.0139 0.0000 | 1.23 | 6.055 | 10 |
| 22 | H 15 | −0.0105 0.0170 −0.0000 | 0.80 | 3.811 | 10 |
| 23 | H 15 | 0.0098 −0.0040 −0.0170 | 0.20 | 1.797 | 10 |
| 24 | H 15 | −0.0143 −0.0139 0.0000 | 0.86 | 4.075 | 10 |
| 25 | H 17 | −0.0105 0.0170 −0.0000 | 1.00 | 3.958 | 10 |
| 26 | H 17 | 0.0098 −0.0040 −0.0170 | 0.91 | 5.104 | 10 |
| 27 | H 17 | −0.0143 −0.0139 0.0000 | 0.78 | 3.906 | 10 |
| 28 | H 19 | −0.0105 0.0170 −0.0000 | 0.45 | 2.394 | 10 |
| 29 | H 19 | 0.0098 −0.0040 −0.0170 | 0.64 | 3.220 | 10 |
| 30 | H 19 | −0.0143 −0.0139 0.0000 | 0.63 | 2.352 | 10 |
| 31 | H 21 | −0.0105 0.0170 −0.0000 | 0.95 | 4.087 | 10 |
| 32 | H 21 | 0.0098 −0.0040 −0.0170 | 0.59 | 1.895 | 10 |
| 33 | H 21 | −0.0143 −0.0139 0.0000 | 0.48 | 3.260 | 10 |
| 34 | H 23 | −0.0105 0.0170 −0.0000 | 0.46 | 2.893 | 10 |
| 35 | H 23 | 0.0098 −0.0040 −0.0170 | 0.86 | 4.188 | 10 |
| 36 | H 23 | −0.0143 −0.0139 0.0000 | 0.54 | 3.318 | 10 |
| 37 | H 25 | −0.0105 0.0170 −0.0000 | 0.94 | 4.347 | 10 |
| 38 | H 25 | 0.0098 −0.0040 −0.0170 | 1.09 | 4.741 | 10 |
| 39 | H 25 | −0.0143 −0.0139 0.0000 | 0.85 | 4.552 | 10 |
| 40 | H 27 | −0.0105 0.0170 −0.0000 | 0.96 | 4.583 | 10 |
| 41 | H 27 | 0.0098 −0.0040 −0.0170 | 0.58 | 3.289 | 10 |
| 42 | H 27 | −0.0143 −0.0139 0.0000 | 0.46 | 2.135 | 10 |
| 43 | H 29 | −0.0105 0.0170 −0.0000 | 0.84 | 3.787 | 10 |
| 44 | H 29 | 0.0098 −0.0040 −0.0170 | 1.21 | 5.953 | 10 |
| 45 | H 29 | −0.0143 −0.0139 0.0000 | 0.64 | 2.826 | 10 |
| 46 | H 31 | −0.0105 0.0170 −0.0000 | 0.60 | 2.520 | 10 |
| 47 | H 31 | 0.0098 −0.0040 −0.0170 | 0.59 | 3.148 | 10 |
| 48 | H 31 | −0.0143 −0.0139 0.0000 | 0.21 | 2.737 | 10 |
| 49 | H 33 | −0.0105 0.0170 −0.0000 | 0.73 | 3.969 | 10 |
| 50 | H 33 | 0.0098 −0.0040 −0.0170 | 0.93 | 4.395 | 10 |
| 51 | H 33 | −0.0143 −0.0139 0.0000 | 0.70 | 3.642 | 10 |
| 52 | H 35 | −0.0105 0.0170 −0.0000 | 0.65 | 3.116 | 10 |
| 53 | H 35 | 0.0098 −0.0040 −0.0170 | 0.55 | 4.154 | 10 |
| 54 | H 35 | −0.0143 −0.0139 0.0000 | 0.57 | 3.080 | 10 |
| 55 | H 37 | −0.0105 0.0170 −0.0000 | 0.49 | 2.964 | 10 |
| 56 | H 37 | 0.0098 −0.0040 −0.0170 | 0.78 | 3.916 | 10 |
| 57 | H 37 | −0.0143 −0.0139 0.0000 | 0.60 | 2.928 | 10 |
| 58 | H 39 | −0.0105 0.0170 −0.0000 | 0.66 | 2.653 | 10 |
| 59 | H 39 | 0.0098 −0.0040 −0.0170 | 0.85 | 4.804 | 10 |
| 60 | H 39 | −0.0143 −0.0139 0.0000 | 0.24 | 2.580 | 10 |
| 61 | H 41 | −0.0105 0.0170 −0.0000 | 0.58 | 3.699 | 10 |
| 62 | H 41 | 0.0098 −0.0040 −0.0170 | 0.60 | 3.153 | 10 |
| 63 | H 41 | −0.0143 −0.0139 0.0000 | 1.07 | 5.139 | 10 |
| 64 | H 43 | −0.0105 0.0170 −0.0000 | 0.18 | 1.889 | 10 |
| 65 | H 43 | 0.0098 −0.0040 −0.0170 | 0.82 | 2.990 | 10 |
| 66 | H 43 | −0.0143 −0.0139 0.0000 | 0.55 | 3.072 | 10 |
| 67 | H 45 | −0.0105 0.0170 −0.0000 | 0.49 | 3.020 | 10 |
| 68 | H 45 | 0.0098 −0.0040 −0.0170 | 0.69 | 3.287 | 10 |
| 69 | H 45 | −0.0143 −0.0139 0.0000 | 0.17 | 3.052 | 10 |
| 70 | H 47 | −0.0105 0.0170 −0.0000 | 0.83 | 3.640 | 10 |
| 71 | H 47 | 0.0098 −0.0040 −0.0170 | 0.66 | 2.926 | 10 |
| 72 | H 47 | −0.0143 −0.0139 0.0000 | 0.72 | 3.588 | 10 |
| 73 | H 49 | −0.0105 0.0170 −0.0000 | 0.47 | 3.184 | 10 |
| 74 | H 49 | 0.0098 −0.0040 −0.0170 | 0.76 | 3.314 | 10 |
| 75 | H 49 | −0.0143 −0.0139 0.0000 | 0.25 | 2.941 | 10 |
| 76 | H 51 | −0.0105 0.0170 −0.0000 | 0.32 | 3.146 | 10 |
| 77 | H 51 | 0.0098 −0.0040 −0.0170 | 0.87 | 3.740 | 10 |
| 78 | H 51 | −0.0143 −0.0139 0.0000 | 0.69 | 3.228 | 10 |
| 79 | H 53 | −0.0105 0.0170 −0.0000 | 1.01 | 4.158 | 10 |
| 80 | H 53 | 0.0098 −0.0040 −0.0170 | 0.84 | 4.937 | 10 |
| 81 | H 53 | −0.0143 −0.0139 0.0000 | 0.89 | 4.315 | 10 |
| 82 | H 55 | −0.0105 0.0170 −0.0000 | 0.39 | 2.363 | 10 |
| 83 | H 55 | 0.0098 −0.0040 −0.0170 | 0.86 | 3.198 | 10 |
| 84 | H 55 | −0.0143 −0.0139 0.0000 | 0.80 | 4.541 | 10 |
| 85 | Mg 57 | −0.0105 0.0170 −0.0000 | 1.07 | 4.959 | 10 |
| 86 | Mg 57 | 0.0098 −0.0040 −0.0170 | 1.54 | 7.433 | 10 |
| 87 | Mg 57 | −0.0143 −0.0139 0.0000 | 0.83 | 4.638 | 10 |
| 88 | Mg 59 | −0.0105 0.0170 −0.0000 | 1.07 | 6.626 | 10 |
| 89 | Mg 59 | 0.0098 −0.0040 −0.0170 | 2.13 | 9.618 | 10 |
| 90 | Mg 59 | −0.0143 −0.0139 0.0000 | 1.59 | 7.832 | 10 |
| 91 | Mg 61 | −0.0105 0.0170 −0.0000 | 1.19 | 6.228 | 10 |
| 92 | Mg 61 | 0.0098 −0.0040 −0.0170 | 1.25 | 6.329 | 10 |
| 93 | Mg 61 | −0.0143 −0.0139 0.0000 | 1.30 | 6.312 | 10 |
| 94 | Mg 63 | −0.0105 0.0170 −0.0000 | 1.15 | 4.289 | 10 |
| 95 | Mg 63 | 0.0098 −0.0040 −0.0170 | 1.11 | 6.720 | 10 |
| 96 | Mg 63 | −0.0143 −0.0139 0.0000 | 0.57 | 3.767 | 10 |
| 97 | Mg 65 | −0.0105 0.0170 −0.0000 | 1.06 | 5.154 | 10 |
| 98 | Mg 65 | 0.0098 −0.0040 −0.0170 | 1.47 | 7.609 | 10 |
| 99 | Mg 65 | −0.0143 −0.0139 0.0000 | 1.08 | 5.067 | 10 |
| 100 | Mg 67 | −0.0105 0.0170 −0.0000 | 1.41 | 7.530 | 10 |
| 101 | Mg 67 | 0.0098 −0.0040 −0.0170 | 1.58 | 8.055 | 10 |
| 102 | Mg 67 | −0.0143 −0.0139 0.0000 | 1.75 | 7.548 | 10 |
| 103 | Mg 69 | −0.0105 0.0170 −0.0000 | 1.18 | 6.405 | 10 |
| 104 | Mg 69 | 0.0098 −0.0040 −0.0170 | 1.47 | 6.907 | 10 |
| 105 | Mg 69 | −0.0143 −0.0139 0.0000 | 1.21 | 6.126 | 10 |
| 106 | Mg 71 | −0.0105 0.0170 −0.0000 | 1.10 | 4.712 | 10 |
| 107 | Mg 71 | 0.0098 −0.0040 −0.0170 | 1.36 | 7.490 | 10 |
| 108 | Mg 71 | −0.0143 −0.0139 0.0000 | 0.90 | 4.853 | 10 |
| 109 | S 73 | −0.0105 0.0170 −0.0000 | 1.70 | 7.220 | 10 |
| 110 | S 73 | 0.0098 −0.0040 −0.0170 | 1.40 | 5.328 | 10 |
| 111 | S 73 | −0.0143 −0.0139 0.0000 | 0.82 | 7.616 | 10 |
| 112 | S 75 | −0.0105 0.0170 −0.0000 | 1.98 | 7.547 | 10 |
| 113 | S 75 | 0.0098 −0.0040 −0.0170 | 0.59 | 5.721 | 10 |
| 114 | S 75 | −0.0143 −0.0139 0.0000 | 1.69 | 6.797 | 10 |
| 115 | S 77 | −0.0105 0.0170 −0.0000 | 1.97 | 7.606 | 10 |
| 116 | S 77 | 0.0098 −0.0040 −0.0170 | 1.15 | 5.606 | 10 |
| 117 | S 77 | −0.0143 −0.0139 0.0000 | 1.31 | 7.795 | 10 |
| 118 | S 79 | −0.0105 0.0170 −0.0000 | 1.55 | 6.641 | 10 |
| 119 | S 79 | 0.0098 −0.0040 −0.0170 | 0.88 | 5.005 | 10 |
| 120 | S 79 | −0.0143 −0.0139 0.0000 | 2.00 | 7.643 | 10 |
| 121 | Ca 81 | −0.0105 0.0170 −0.0000 | 1.17 | 7.517 | 10 |
| 122 | Ca 81 | 0.0098 −0.0040 −0.0170 | 2.06 | 10.356 | 10 |
| 123 | Ca 81 | −0.0143 −0.0139 0.0000 | 2.42 | 8.625 | 10 |
| 124 | Ca 83 | −0.0105 0.0170 −0.0000 | 1.39 | 5.597 | 10 |
| 125 | Ca 83 | 0.0098 −0.0040 −0.0170 | 1.22 | 5.120 | 10 |
| 126 | Ca 83 | −0.0143 −0.0139 0.0000 | 1.21 | 6.325 | 10 |
| 127 | Ca 85 | −0.0105 0.0170 −0.0000 | 1.16 | 6.522 | 10 |
| 128 | Ca 85 | 0.0098 −0.0040 −0.0170 | 0.81 | 6.993 | 10 |
| 129 | Ca 85 | −0.0143 −0.0139 0.0000 | 1.60 | 6.906 | 10 |
| 130 | Ca 87 | −0.0105 0.0170 −0.0000 | 1.41 | 6.460 | 10 |
| 131 | Ca 87 | 0.0098 −0.0040 −0.0170 | 1.34 | 5.932 | 10 |
| 132 | Ca 87 | −0.0143 −0.0139 0.0000 | 1.31 | 6.889 | 10 |
| 133 | Ca 89 | −0.0105 0.0170 −0.0000 | 0.90 | 5.547 | 10 |
| 134 | Ca 89 | 0.0098 −0.0040 −0.0170 | 1.38 | 6.412 | 10 |
| 135 | Ca 89 | −0.0143 −0.0139 0.0000 | 1.44 | 6.132 | 10 |
| 136 | Ca 91 | −0.0105 0.0170 −0.0000 | 0.86 | 7.387 | 10 |
| 137 | Ca 91 | 0.0098 −0.0040 −0.0170 | 1.79 | 7.922 | 10 |
| 138 | Ca 91 | −0.0143 −0.0139 0.0000 | 2.10 | 7.025 | 10 |
| 139 | Ca 93 | −0.0105 0.0170 −0.0000 | 1.28 | 6.242 | 10 |
| 140 | Ca 93 | 0.0098 −0.0040 −0.0170 | 1.71 | 6.111 | 10 |
| 141 | Ca 93 | −0.0143 −0.0139 0.0000 | 1.12 | 6.562 | 10 |
| 142 | Ca 95 | −0.0105 0.0170 −0.0000 | 0.98 | 6.376 | 10 |
| 143 | Ca 95 | 0.0098 −0.0040 −0.0170 | 0.77 | 5.467 | 10 |
| 144 | Ca 95 | −0.0143 −0.0139 0.0000 | 1.47 | 6.646 | 10 |
| 145 | Ca 97 | −0.0105 0.0170 −0.0000 | 1.68 | 6.754 | 10 |
| 146 | Ca 97 | 0.0098 −0.0040 −0.0170 | 1.34 | 5.895 | 10 |
| 147 | Ca 97 | −0.0143 −0.0139 0.0000 | 1.47 | 6.624 | 10 |
| 148 | Ca 99 | −0.0105 0.0170 −0.0000 | 0.98 | 5.263 | 10 |
| 149 | Ca 99 | 0.0098 −0.0040 −0.0170 | 1.09 | 6.110 | 10 |
| 150 | Ca 99 | −0.0143 −0.0139 0.0000 | 1.29 | 5.334 | 10 |
| 151 | H 1 | 0.0105 −0.0170 0.0000 | 0.40 | 2.776 | 10 |
| 152 | H 1 | −0.0098 0.0040 0.0170 | 1.01 | 5.023 | 10 |
| 153 | H 1 | 0.0143 0.0139 −0.0000 | 0.70 | 2.574 | 10 |
| 154 | H 3 | 0.0105 −0.0170 0.0000 | 0.85 | 3.051 | 10 |
| 155 | H 3 | −0.0098 0.0040 0.0170 | 0.60 | 3.437 | 10 |
| 156 | H 3 | 0.0143 0.0139 −0.0000 | 0.23 | 3.150 | 10 |
| 157 | H 5 | 0.0105 −0.0170 0.0000 | 0.99 | 4.536 | 10 |
| 158 | H 5 | −0.0098 0.0040 0.0170 | 0.81 | 3.196 | 10 |
| 159 | H 5 | 0.0143 0.0139 −0.0000 | 0.80 | 4.364 | 10 |
| 160 | H 7 | 0.0105 −0.0170 0.0000 | 0.66 | 2.969 | 10 |
| 161 | H 7 | −0.0098 0.0040 0.0170 | 1.01 | 4.303 | 10 |
| 162 | H 7 | 0.0143 0.0139 −0.0000 | 0.60 | 3.128 | 10 |
| 163 | H 9 | 0.0105 −0.0170 0.0000 | 0.60 | 3.154 | 10 |
| 164 | H 9 | −0.0098 0.0040 0.0170 | 0.69 | 3.782 | 10 |
| 165 | H 9 | 0.0143 0.0139 −0.0000 | 0.78 | 2.740 | 10 |
| 166 | H 11 | 0.0105 −0.0170 0.0000 | 0.51 | 2.600 | 10 |
| 167 | H 11 | −0.0098 0.0040 0.0170 | 0.93 | 4.587 | 10 |
| 168 | H 11 | 0.0143 0.0139 −0.0000 | 0.97 | 2.750 | 10 |
| 169 | H 13 | 0.0105 −0.0170 0.0000 | 0.88 | 4.000 | 10 |
| 170 | H 13 | −0.0098 0.0040 0.0170 | 0.65 | 3.526 | 10 |
| 171 | H 13 | 0.0143 0.0139 −0.0000 | 1.18 | 5.998 | 10 |
| 172 | H 15 | 0.0105 −0.0170 0.0000 | 0.72 | 3.785 | 10 |
| 173 | H 15 | −0.0098 0.0040 0.0170 | 0.53 | 1.822 | 10 |
| 174 | H 15 | 0.0143 0.0139 −0.0000 | 0.76 | 4.024 | 10 |
| 175 | H 17 | 0.0105 −0.0170 0.0000 | 0.57 | 3.892 | 10 |
| 176 | H 17 | −0.0098 0.0040 0.0170 | 1.12 | 5.021 | 10 |
| 177 | H 17 | 0.0143 0.0139 −0.0000 | 0.80 | 4.006 | 10 |
| 178 | H 19 | 0.0105 −0.0170 0.0000 | 0.53 | 2.486 | 10 |
| 179 | H 19 | −0.0098 0.0040 0.0170 | 0.64 | 3.219 | 10 |
| 180 | H 19 | 0.0143 0.0139 −0.0000 | 0.29 | 2.282 | 10 |
| 181 | H 21 | 0.0105 −0.0170 0.0000 | 0.69 | 4.095 | 10 |
| 182 | H 21 | −0.0098 0.0040 0.0170 | 0.17 | 1.933 | 10 |
| 183 | H 21 | 0.0143 0.0139 −0.0000 | 0.81 | 3.188 | 10 |
| 184 | H 23 | 0.0105 −0.0170 0.0000 | 0.69 | 2.874 | 10 |
| 185 | H 23 | −0.0098 0.0040 0.0170 | 0.81 | 4.146 | 10 |
| 186 | H 23 | 0.0143 0.0139 −0.0000 | 0.80 | 3.394 | 10 |
| 187 | H 25 | 0.0105 −0.0170 0.0000 | 0.82 | 4.472 | 10 |
| 188 | H 25 | −0.0098 0.0040 0.0170 | 0.80 | 4.683 | 10 |
| 189 | H 25 | 0.0143 0.0139 −0.0000 | 0.93 | 4.365 | 10 |
| 190 | H 27 | 0.0105 −0.0170 0.0000 | 0.90 | 4.685 | 10 |
| 191 | H 27 | −0.0098 0.0040 0.0170 | 0.77 | 3.463 | 10 |
| 192 | H 27 | 0.0143 0.0139 −0.0000 | 0.39 | 2.139 | 10 |
| 193 | H 29 | 0.0105 −0.0170 0.0000 | 0.66 | 3.711 | 10 |
| 194 | H 29 | −0.0098 0.0040 0.0170 | 1.15 | 5.841 | 10 |
| 195 | H 29 | 0.0143 0.0139 −0.0000 | 0.51 | 2.945 | 10 |
| 196 | H 31 | 0.0105 −0.0170 0.0000 | 0.43 | 2.587 | 10 |
| 197 | H 31 | −0.0098 0.0040 0.0170 | 0.67 | 3.130 | 10 |
| 198 | H 31 | 0.0143 0.0139 −0.0000 | 0.87 | 2.688 | 10 |
| 199 | H 33 | 0.0105 −0.0170 0.0000 | 0.84 | 3.895 | 10 |
| 200 | H 33 | −0.0098 0.0040 0.0170 | 0.83 | 4.382 | 10 |
| 201 | H 33 | 0.0143 0.0139 −0.0000 | 0.78 | 3.767 | 10 |
| 202 | H 35 | 0.0105 −0.0170 0.0000 | 0.60 | 3.137 | 10 |
| 203 | H 35 | −0.0098 0.0040 0.0170 | 1.13 | 4.245 | 10 |
| 204 | H 35 | 0.0143 0.0139 −0.0000 | 0.65 | 3.032 | 10 |
| 205 | H 37 | 0.0105 −0.0170 0.0000 | 0.70 | 2.972 | 10 |
| 206 | H 37 | −0.0098 0.0040 0.0170 | 0.77 | 3.852 | 10 |
| 207 | H 37 | 0.0143 0.0139 −0.0000 | 0.58 | 2.977 | 10 |
| 208 | H 39 | 0.0105 −0.0170 0.0000 | 0.40 | 2.669 | 10 |
| 209 | H 39 | −0.0098 0.0040 0.0170 | 1.09 | 4.912 | 10 |
| 210 | H 39 | 0.0143 0.0139 −0.0000 | 0.79 | 2.531 | 10 |
| 211 | H 41 | 0.0105 −0.0170 0.0000 | 0.91 | 3.749 | 10 |
| 212 | H 41 | −0.0098 0.0040 0.0170 | 0.67 | 3.174 | 10 |
| 213 | H 41 | 0.0143 0.0139 −0.0000 | 0.96 | 5.006 | 10 |
| 214 | H 43 | 0.0105 −0.0170 0.0000 | 0.58 | 1.947 | 10 |
| 215 | H 43 | −0.0098 0.0040 0.0170 | 0.37 | 2.994 | 10 |
| 216 | H 43 | 0.0143 0.0139 −0.0000 | 0.65 | 2.913 | 10 |
| 217 | H 45 | 0.0105 −0.0170 0.0000 | 0.70 | 2.969 | 10 |
| 218 | H 45 | −0.0098 0.0040 0.0170 | 0.64 | 3.338 | 10 |
| 219 | H 45 | 0.0143 0.0139 −0.0000 | 1.07 | 3.165 | 10 |
| 220 | H 47 | 0.0105 −0.0170 0.0000 | 0.63 | 3.666 | 10 |
| 221 | H 47 | −0.0098 0.0040 0.0170 | 0.51 | 2.923 | 10 |
| 222 | H 47 | 0.0143 0.0139 −0.0000 | 0.70 | 3.503 | 10 |
| 223 | H 49 | 0.0105 −0.0170 0.0000 | 0.79 | 3.124 | 10 |
| 224 | H 49 | −0.0098 0.0040 0.0170 | 0.57 | 3.343 | 10 |
| 225 | H 49 | 0.0143 0.0139 −0.0000 | 0.94 | 3.042 | 10 |
| 226 | H 51 | 0.0105 −0.0170 0.0000 | 0.94 | 3.137 | 10 |
| 227 | H 51 | −0.0098 0.0040 0.0170 | 0.61 | 3.692 | 10 |
| 228 | H 51 | 0.0143 0.0139 −0.0000 | 0.61 | 3.294 | 10 |
| 229 | H 53 | 0.0105 −0.0170 0.0000 | 0.68 | 4.274 | 10 |
| 230 | H 53 | −0.0098 0.0040 0.0170 | 1.11 | 4.848 | 10 |
| 231 | H 53 | 0.0143 0.0139 −0.0000 | 0.80 | 4.145 | 10 |
| 232 | H 55 | 0.0105 −0.0170 0.0000 | 0.57 | 2.402 | 10 |
| 233 | H 55 | −0.0098 0.0040 0.0170 | 0.39 | 3.069 | 10 |
| 234 | H 55 | 0.0143 0.0139 −0.0000 | 1.01 | 4.520 | 10 |
| 235 | Mg 57 | 0.0105 −0.0170 0.0000 | 0.92 | 5.006 | 10 |
| 236 | Mg 57 | −0.0098 0.0040 0.0170 | 1.42 | 7.383 | 10 |
| 237 | Mg 57 | 0.0143 0.0139 −0.0000 | 1.02 | 4.629 | 10 |
| 238 | Mg 59 | 0.0105 −0.0170 0.0000 | 1.55 | 6.480 | 10 |
| 239 | Mg 59 | −0.0098 0.0040 0.0170 | 1.74 | 9.693 | 10 |
| 240 | Mg 59 | 0.0143 0.0139 −0.0000 | 1.57 | 7.988 | 10 |
| 241 | Mg 61 | 0.0105 −0.0170 0.0000 | 1.30 | 6.236 | 10 |
| 242 | Mg 61 | −0.0098 0.0040 0.0170 | 1.24 | 6.146 | 10 |
| 243 | Mg 61 | 0.0143 0.0139 −0.0000 | 1.22 | 6.329 | 10 |
| 244 | Mg 63 | 0.0105 −0.0170 0.0000 | 0.56 | 4.268 | 10 |
| 245 | Mg 63 | −0.0098 0.0040 0.0170 | 1.60 | 6.837 | 10 |
| 246 | Mg 63 | 0.0143 0.0139 −0.0000 | 0.92 | 3.712 | 10 |
| 247 | Mg 65 | 0.0105 −0.0170 0.0000 | 0.99 | 5.070 | 10 |
| 248 | Mg 65 | −0.0098 0.0040 0.0170 | 1.59 | 7.699 | 10 |
| 249 | Mg 65 | 0.0143 0.0139 −0.0000 | 0.99 | 5.245 | 10 |
| 250 | Mg 67 | 0.0105 −0.0170 0.0000 | 1.59 | 7.465 | 10 |
| 251 | Mg 67 | −0.0098 0.0040 0.0170 | 1.65 | 8.080 | 10 |
| 252 | Mg 67 | 0.0143 0.0139 −0.0000 | 1.29 | 7.674 | 10 |
| 253 | Mg 69 | 0.0105 −0.0170 0.0000 | 1.38 | 6.394 | 10 |
| 254 | Mg 69 | −0.0098 0.0040 0.0170 | 1.24 | 6.715 | 10 |
| 255 | Mg 69 | 0.0143 0.0139 −0.0000 | 1.24 | 6.104 | 10 |
| 256 | Mg 71 | 0.0105 −0.0170 0.0000 | 0.78 | 4.684 | 10 |
| 257 | Mg 71 | −0.0098 0.0040 0.0170 | 1.66 | 7.607 | 10 |
| 258 | Mg 71 | 0.0143 0.0139 −0.0000 | 1.04 | 4.853 | 10 |
| 259 | S 73 | 0.0105 −0.0170 0.0000 | 1.20 | 7.312 | 10 |
| 260 | S 73 | −0.0098 0.0040 0.0170 | 0.73 | 5.345 | 10 |
| 261 | S 73 | 0.0143 0.0139 −0.0000 | 2.20 | 7.507 | 10 |
| 262 | S 75 | 0.0105 −0.0170 0.0000 | 1.02 | 7.461 | 10 |
| 263 | S 75 | −0.0098 0.0040 0.0170 | 1.70 | 5.742 | 10 |
| 264 | S 75 | 0.0143 0.0139 −0.0000 | 1.06 | 6.955 | 10 |
| 265 | S 77 | 0.0105 −0.0170 0.0000 | 1.09 | 7.714 | 10 |
| 266 | S 77 | −0.0098 0.0040 0.0170 | 1.10 | 5.634 | 10 |
| 267 | S 77 | 0.0143 0.0139 −0.0000 | 1.79 | 7.681 | 10 |
| 268 | S 79 | 0.0105 −0.0170 0.0000 | 1.08 | 6.518 | 10 |
| 269 | S 79 | −0.0098 0.0040 0.0170 | 1.12 | 4.978 | 10 |
| 270 | S 79 | 0.0143 0.0139 −0.0000 | 1.07 | 7.722 | 10 |
| 271 | Ca 81 | 0.0105 −0.0170 0.0000 | 1.83 | 7.451 | 10 |
| 272 | Ca 81 | −0.0098 0.0040 0.0170 | 2.11 | 10.494 | 10 |
| 273 | Ca 81 | 0.0143 0.0139 −0.0000 | 1.05 | 8.711 | 10 |
| 274 | Ca 83 | 0.0105 −0.0170 0.0000 | 0.86 | 5.627 | 10 |
| 275 | Ca 83 | −0.0098 0.0040 0.0170 | 0.81 | 5.049 | 10 |
| 276 | Ca 83 | 0.0143 0.0139 −0.0000 | 1.31 | 6.247 | 10 |
| 277 | Ca 85 | 0.0105 −0.0170 0.0000 | 1.46 | 6.570 | 10 |
| 278 | Ca 85 | −0.0098 0.0040 0.0170 | 1.98 | 6.933 | 10 |
| 279 | Ca 85 | 0.0143 0.0139 −0.0000 | 1.17 | 6.901 | 10 |
| 280 | Ca 87 | 0.0105 −0.0170 0.0000 | 1.16 | 6.389 | 10 |
| 281 | Ca 87 | −0.0098 0.0040 0.0170 | 1.04 | 5.954 | 10 |
| 282 | Ca 87 | 0.0143 0.0139 −0.0000 | 1.46 | 6.942 | 10 |
| 283 | Ca 89 | 0.0105 −0.0170 0.0000 | 1.33 | 5.562 | 10 |
| 284 | Ca 89 | −0.0098 0.0040 0.0170 | 1.17 | 6.315 | 10 |
| 285 | Ca 89 | 0.0143 0.0139 −0.0000 | 1.01 | 6.121 | 10 |
| 286 | Ca 91 | 0.0105 −0.0170 0.0000 | 2.08 | 7.334 | 10 |
| 287 | Ca 91 | −0.0098 0.0040 0.0170 | 1.37 | 7.884 | 10 |
| 288 | Ca 91 | 0.0143 0.0139 −0.0000 | 0.73 | 7.117 | 10 |
| 289 | Ca 93 | 0.0105 −0.0170 0.0000 | 1.22 | 6.257 | 10 |
| 290 | Ca 93 | −0.0098 0.0040 0.0170 | 0.73 | 6.042 | 10 |
| 291 | Ca 93 | 0.0143 0.0139 −0.0000 | 1.50 | 6.540 | 10 |
| 292 | Ca 95 | 0.0105 −0.0170 0.0000 | 1.58 | 6.438 | 10 |
| 293 | Ca 95 | −0.0098 0.0040 0.0170 | 1.41 | 5.403 | 10 |
| 294 | Ca 95 | 0.0143 0.0139 −0.0000 | 1.18 | 6.574 | 10 |
| 295 | Ca 97 | 0.0105 −0.0170 0.0000 | 1.01 | 6.651 | 10 |
| 296 | Ca 97 | −0.0098 0.0040 0.0170 | 1.03 | 5.967 | 10 |
| 297 | Ca 97 | 0.0143 0.0139 −0.0000 | 1.18 | 6.643 | 10 |
| 298 | Ca 99 | 0.0105 −0.0170 0.0000 | 1.13 | 5.290 | 10 |
| 299 | Ca 99 | −0.0098 0.0040 0.0170 | 1.34 | 6.045 | 10 |
| 300 | Ca 99 | 0.0143 0.0139 −0.0000 | 0.85 | 5.350 | 10 |

## The run that the report quotes

```
DAV:   4    -0.627543531734E+03    0.24839E-01   -0.43989E-02   816   0.481E-01    0.693E-01
DAV:   5    -0.627541613837E+03    0.19179E-02   -0.18613E-02   848   0.289E-01    0.268E-01
DAV:   6    -0.627541529573E+03    0.84264E-04   -0.24611E-03   864   0.113E-01    0.167E-01
DAV:   7    -0.627541554990E+03   -0.25417E-04   -0.38280E-04   824   0.404E-02    0.116E-01
DAV:   8    -0.627541584214E+03   -0.29224E-04   -0.16525E-04   832   0.326E-02    0.536E-02
DAV:   9    -0.627541549167E+03    0.35046E-04   -0.39002E-05   632   0.171E-02    0.223E-02
DAV:  10    -0.627541546483E+03    0.26843E-05   -0.26340E-05   568   0.861E-03
   1 F= -.62754155E+03 E0= -.62754155E+03  d E =-.136394E-21
```

```
  FREE ENERGIE OF THE ION-ELECTRON SYSTEM (eV)
  ---------------------------------------------------
  free  energy   TOTEN  =      -627.54154648 eV

  energy  without entropy=     -627.54154648  energy(sigma->0) =     -627.54154648
 POSITION                                       TOTAL-FORCE (eV/Angst)
 -----------------------------------------------------------------------------------
     -2.21666      4.51670     -4.73200        -0.002997     -0.010795      0.000160
     -4.04802     -4.35969     -4.72468        -0.002811     -0.009883     -0.000714
     -9.26751     -3.43158     -5.65419         0.008919      0.019141      0.005478
     -1.97194     -3.43044     -5.65511         0.007042      0.020652      0.003240
     -1.96572      0.03549     -7.11687        -0.005691      0.008990      0.003140
     -3.79708     -8.84090     -7.10955         0.000085      0.005138     -0.011091
    -11.04789     -2.88298     -2.37395        -0.000886      0.003198     -0.010124
     -3.75232     -2.88184     -2.37487         0.000027      0.002356     -0.011693
     -3.78968      7.11138     -3.82337        -0.009475     -0.007612      0.000437
     -5.62104     -1.76501     -3.81605        -0.008265     -0.008032     -0.000914
     -2.01928      2.36552     -6.31995        -0.017514     -0.014477     -0.009164
     -3.85064     -6.51088     -6.31263        -0.017654     -0.011094     -0.009204
     -3.78273      2.63599     -4.07998        -0.001657      0.003637      0.000677
     -5.61409     -6.24040     -4.07266        -0.002341      0.003781      0.001052
     -5.64748      0.72542     -3.57641         0.004316     -0.000464     -0.009241
     -7.47884     -8.15097     -3.56909         0.003109     -0.000718     -0.007591
     -1.86541      3.52160     -2.76887         0.007383     -0.007382     -0.000922
     -3.69677     -5.35479     -2.76155         0.006775     -0.006508     -0.001194
     -7.43252     -0.29480     -5.22356         0.006081      0.005882      0.000955
     -0.13695     -0.29366     -5.22447         0.004466      0.006459      0.001434
     -1.91578      0.93823     -3.24985        -0.002611     -0.009860      0.012251
     -9.21135      0.93709     -3.24894        -0.004547     -0.009886      0.011741
     -1.96411     -5.11241     -7.84135        -0.010615      0.001186     -0.002539
     -0.13275      3.76398     -7.84867        -0.009539      0.000639     -0.003706
     -7.40526     -0.33828     -8.92539         0.000742     -0.004602      0.009924
     -0.10969     -0.33714     -8.92630        -0.011750     -0.008158      0.020912
     -0.61300     -1.99095     -7.12743        -0.000667      0.000349      0.012372
     -7.90856     -1.99209     -7.12651         0.003730     -0.000795     -0.003680
     -5.70134      3.46714     -2.77169         0.006770      0.000126      0.004392
     -7.53270     -5.40925     -2.76437         0.006120     -0.001340      0.004948
     -5.35845      4.49396     -4.72333        -0.011526     -0.011417     -0.006602
     -7.18981     -4.38243     -4.71601        -0.011207     -0.012167     -0.006515
     -5.60878     -0.04019     -7.12874        -0.001692      0.000569      0.000338
      1.68679     -0.03905     -7.12965        -0.003701      0.001492      0.001667
     -5.64007      5.98705     -2.37289        -0.001194     -0.002266     -0.017686
     -7.47143     -2.88934     -2.36557        -0.002197     -0.003732     -0.018353
     -9.25534     -1.60580     -3.85344        -0.003661      0.003631     -0.002707
     -1.95977     -1.60466     -3.85435        -0.002869      0.003832     -0.003965
     -5.55754      2.32030     -6.32484        -0.006933     -0.012664     -0.008735
     -7.38890     -6.55609     -6.31752        -0.007888     -0.012392     -0.008519
     -0.13607      2.87697     -4.56032        -0.003880      0.007017     -0.005947
     -7.43164      2.87583     -4.55940        -0.003532      0.007957     -0.006437
     -3.79401     -0.30682     -5.20614        -0.008197      0.004975      0.004420
     -5.62537     -9.18322     -5.19882        -0.009677      0.005643      0.006550
     -9.19864     -7.43549     -1.51254        -0.023131     -0.008276     -0.010056
     -7.36728      1.44090     -1.51986        -0.030609     -0.012960      0.012110
      1.67618     -2.70968     -6.63372         0.002312     -0.003447      0.008033
     -5.61939     -2.71081     -6.63281         0.006395     -0.002796      0.007374
     -3.83833      1.41220     -1.48278        -0.019120     -0.002592     -0.005596
    -11.13390      1.41106     -1.48187        -0.019595     -0.003439     -0.004181
     -3.79292      3.72208     -7.82663        -0.008540      0.011185      0.001786
     -5.62428     -5.15431     -7.81931        -0.008970      0.012898      0.000522
     -3.82430     -0.35683     -9.01340        -0.008374      0.002869      0.006417
      3.47126     -0.35569     -9.01432         0.007992     -0.005471     -0.002211
     -1.50457      6.90272     -7.13997        -0.007817      0.000128      0.008952
     -3.33593     -1.97367     -7.13265        -0.024877     -0.003233      0.036685
     -9.26829     -1.37450     -5.78277        -0.001154     -0.004653      0.004568
     -1.97273     -1.37337     -5.78369         0.003471     -0.005194      0.042168
     -1.98264      2.49136     -4.42068        -0.008075      0.010548      0.006701
     -3.81400     -6.38503     -4.41336        -0.007771      0.008213      0.006289
    -11.05710     -2.93030     -0.43141         0.000226      0.003948     -0.001057
     -3.76154     -2.92916     -0.43233        -0.004186      0.007791     -0.001396
     -1.96988      2.38006     -1.36974         0.001627     -0.016501     -0.007692
     -9.26545      2.37892     -1.36882         0.011888     -0.020975     -0.011154
     -5.61015     -1.04170     -5.53954        -0.000448      0.002254      0.002281
      1.68542     -1.04056     -5.54046         0.005701      0.001499     -0.001179
     -5.58538      2.45947     -4.41276         0.006159      0.008913      0.001768
     -7.41674     -6.41692     -4.40544         0.007492      0.010133      0.000078
     -5.62381      5.95660     -0.43006        -0.004401      0.003863      0.002729
     -7.45517     -2.91979     -0.42274         0.000023      0.009960      0.001704
     -5.60757      2.54055     -1.22516        -0.010986     -0.025714      0.004851
     -7.43893     -6.33584     -1.21784         0.002361     -0.007513     -0.004929
    -12.89792     -1.14047     -0.54277        -0.021355     -0.027208      0.014491
     -5.60235     -1.13934     -0.54369        -0.036222     -0.014241      0.029384
     -9.25176     -4.71786     -0.20406         0.031113     -0.009318     -0.011920
     -7.42040      4.15854     -0.21138         0.028052     -0.008155     -0.007489
     -9.26263     -1.11697     -0.52288         0.004496     -0.017098      0.021332
     -1.96706     -1.11584     -0.52380         0.007989     -0.022583      0.009460
     -3.77951      4.17170     -0.28471         0.029208      0.005586      0.009010
     -5.61087     -4.70469     -0.27739         0.029070     -0.000806      0.010060
     -1.96939     -1.50824     -8.79033         0.119145      0.014489     -0.180836
     -3.79090    -10.38859     -8.79997         0.017397      0.032925      0.003275
     -1.99058     -7.51709     -7.36755         0.006215     -0.010944      0.018401
     -0.15922      1.35930     -7.37487         0.013603     -0.007898      0.015915
     -3.78140      4.84962     -3.15372         0.003965      0.010526     -0.034780
     -5.61276     -4.02677     -3.14640         0.004433      0.012483     -0.033962
     -1.94583      4.73073     -6.90979         0.001372     -0.005965      0.010217
     -3.77719     -4.14566     -6.90247        -0.002686     -0.015626      0.013353
     -7.44328     -0.53299     -2.84132         0.004386      0.019766      0.020387
     -0.14771     -0.53185     -2.84224         0.001453      0.013341      0.005070
     -5.62455     -1.61225     -8.69453        -0.004058      0.041067      0.003245
      1.67102     -1.61111     -8.69545        -0.000015      0.040308      0.002054
     -3.77317      1.33822     -7.45427        -0.016142      0.007844      0.027998
     -5.60453     -7.53817     -7.44695        -0.007365     -0.006811      0.025357
     -9.26147     -3.92731     -3.42971        -0.003917      0.014960     -0.024538
     -1.96591     -3.92617     -3.43063        -0.004839      0.012946     -0.022906
     -0.16340     -4.14986     -6.89364         0.020200     -0.009831      0.017344
     -7.45896     -4.15100     -6.89272         0.017025     -0.008678      0.021671
     -3.77601     -0.49945     -2.84270         0.003624      0.008122     -0.000519
    -11.07158     -0.50059     -2.84178         0.007871      0.008957     -0.005487
 -----------------------------------------------------------------------------------
    total drift:                                0.000479      0.006313     -0.002530
```

## Frequencies at the wave vectors that the supercell holds, in THz

(0.500, 0.500, 0.500): 2.13 2.56 2.83 2.96 2.99 3.14 3.26 3.33 3.48 3.63 3.77 3.90 3.97 4.12 4.16 4.28 4.50 4.57 4.66 4.78 4.86 4.93 5.09 5.15 5.25 5.32 5.34 5.48 5.52 5.62 5.65 5.72 5.77 5.85 5.97 6.04 6.07 6.30 6.45 6.50 6.57 6.68 6.70 6.80 6.88 7.10 7.17 7.33 7.44 7.51 7.53 7.70 7.75 7.85 7.99 8.01 8.25 8.41 8.57 8.75 8.84 8.90 9.05 9.28 9.55 9.77 12.99 13.72 14.63 15.20 16.33 17.51 18.47 18.81 19.05 19.59 20.51 21.05 21.36 21.55 21.78 22.17 22.71 23.16 23.51 23.73 23.83 24.02 24.40 24.52 24.68 25.13 25.37 25.85 26.08 26.23 26.31 26.71 27.00 27.08 27.36 27.49 27.63 28.00 28.10 28.35 28.50 28.55 28.80 28.95 29.57 29.82 29.94 30.03 30.22 30.53 30.62 30.84 30.95 31.18 31.61 31.88 32.03 32.14 32.45 32.59 32.75 33.08 33.67 33.72 34.09 34.16 34.31 35.05 35.17 35.61 35.85 36.06 36.38 36.89 37.06 37.98 38.38 39.02 39.42 39.68 43.66 44.54 45.95 50.03

Further known sources of error: the phonons' missing dipole–dipole term.
